# Inelastic neutron scattering: Hg2Ge3Ru3Pb4F44, polymorph S97

The nominal charges in Hg2Ge3Ru3Pb4F44 are Hg +2, Ge +4, Ru +4, Pb +4 and F -1.

Inelastic neutron scattering of polymorph S97: peaks of a powder's coherent one-phonon spectrum at 20 K, from the learned potential's phonons, averaged over Q from 2 to 10 1/Å
A peak is a bin, 1.32 meV wide, that stands over three combined standard errors above the dip between it and any higher one. The search starts after the first bin that lies wholly above 0.1 THz, and at most the ten highest are listed. The spectrum is highest at 2.0 meV, with S = 0.3588 ±0.0059, but that bin doesn't pass this test, so the table omits it.
| Energy (meV) | THz | S (fm² per meV and atom) | Standard error of S over ten batches of directions |
| --- | --- | --- | --- |
| 8.6 | 2.07 | 0.2225 | ±0.0027 |
| 17.8 | 4.31 | 0.1110 | ±0.0013 |
| 25.7 | 6.22 | 0.0767 | ±0.0007 |
| 31.0 | 7.50 | 0.0549 | ±0.0006 |
| 33.7 | 8.14 | 0.0571 | ±0.0005 |
| 36.3 | 8.78 | 0.0632 | ±0.0006 |
| 40.3 | 9.74 | 0.0267 | ±0.0003 |
| 45.5 | 11.01 | 0.0291 | ±0.0004 |
| 60.1 | 14.52 | 0.0165 | ±0.0002 |
| 68.0 | 16.44 | 0.0176 | ±0.0002 |

Limits and warnings
The bars cover the sampling alone. Incoherent scattering, absorption, scattering by several phonons and the modes' widths are left out, as is which Q and E an instrument can reach.
For these phonons DFT's structure of S97 was relaxed afresh in the learned potential, which changed it by 3.2% in volume and up to 0.61 Å in an atom's place. The phonons are those of the result, which can differ from the search's structure too.
With the force constants interpolated between the supercell's own wave vectors, S97 has imaginary modes down to 0.19i THz, which are left out of any sum that meets them. At q = (0, 1/5, 0) in the conventional cell's reciprocal axes, interpolation gives 0.19i THz, and a supercell that holds that wave vector gives 0.30 THz. So that mode is an artefact of the interpolation.
In S97 53% of the rms force at 600 K isn't harmonic, so its values at that temperature and above are rough.
For Hg in S97 51% of the rms force isn't harmonic at 300 K, so that element's motion is rough from there.
No separate long-range electric term is added to the phonons, so the splitting of longitudinal from transverse optical modes is missing at Γ and rough near it.
Neutrons are strongly absorbed by natural Hg, and that absorption is left out.
The potential has no spins, and magnetic scattering is left out.

Wall time and hardware
The phonons, the pair distributions and the neutron spectra together, in the learned potential, for S97 (56 atoms in the cell): 35 s on one H100 and 20 CPU cores, both shared with up to five other calculations.
